# Charges and bonding: Ta4Se3O19, polymorph S10

Calculated with VASP (r²SCAN+rVV10, r²SCAN and HSE06).

The nominal charges in Ta4Se3O19 are Ta +5, Se +6 and O -2.

Charges and bonding of Ta4Se3O19 in polymorph S10
Structure: S10 (P1), 52 atoms
Spins: collinear, with opposed sublattices, the lowest order found in this cell; U − J: none
Method: Bader basins of the density in r²SCAN with rVV10, by critic2

Bader charges (e) and basin volumes (Å³), as each element's mean (± is the change with lighter settings and to HSE06, and at least 0.01)
Ta: +2.99 ± 0.05, nominal charge +5, volume 9.6, sites from +2.90 to +3.04
Se: +2.39 ± 0.04, nominal charge +6, volume 13.4, sites from +2.15 to +2.89
O: -1.01 ± 0.02, nominal charge -2, volume 15.3, sites from -1.19 to -0.01
Nominal charges are assumed with the formula, for every polymorph alike, and need not be this structure's oxidation states

Hirshfeld charges (e), as each element's mean
Ta +0.69, Se +0.57, O -0.24

Least density on the line between neighbours (e/Å³), as a mean, with their mean distance and the ELF there
O–O: 3.75 at 1.21 Å, ELF 0.82
Se–O: 1.48 at 1.68 Å, ELF 0.76
Ta–O: 0.90 at 1.98 Å, ELF 0.25

Range of the smooth density's electrostatic energy at the nuclei, among each element's sites (eV; not core levels: no exchange, correlation or one-centre terms)
Ta 0.59, Se 0.87, O 3.57

Moments of 0.1 μB or more, in spheres (radii O 0.55 Å; the spin outside is missed, so projected moments can be larger)
O +0.57, -0.58, -0.58, +0.57

Wall time and hardware
r²SCAN+rVV10, self-consistent (for the charges), in VASP at 600 eV, 52 atoms of S10 (P1), 8 k-points, 232 bands: 1623 s on 16 CPU cores (AMD EPYC)
r²SCAN+rVV10, ELF of converged orbitals (for the charges), in VASP at 600 eV, 52 atoms of S10 (P1), 8 k-points, 232 bands: 21 s on 16 CPU cores (AMD EPYC)
r²SCAN, self-consistent (for the charges' error bars), in VASP at 500 eV, 52 atoms of S10 (P1), 2 k-points, 232 bands: 377 s on 16 CPU cores (AMD EPYC)
HSE06, self-consistent from converged r²SCAN orbitals (for the charges' error bars), in VASP at 500 eV, 52 atoms of S10 (P1), 2 k-points, 216 bands: 1261 s on 16 CPU cores (AMD EPYC)
Bader basins in critic2, 52 atoms of S10 (P1), grid 108×144×144: 8.2 s with 16 CPU threads (AMD EPYC)
Hirshfeld charges in critic2, 52 atoms of S10 (P1), grid 108×144×144: 13.4 s with 16 CPU threads (AMD EPYC)
